# A search for hops corrected by DFT for S81: NaB4SbF16

Its self-consistent runs
| Program | Functional | Cutoff (eV) | Cell | Å³/atom | k-points | Energy (eV) | Pressure (GPa) | Largest force (eV/Å) |
| --- | --- | --- | --- | --- | --- | --- | --- | --- |
| VASP | r2scan+rvv10 (charge +1) | 600 | Na5Sb4B16F64 | 11.982 | 1 | −679.15787 | −0.173 | 3.3025 |
| VASP | r2scan+rvv10 (charge +1) | 600 | Na5Sb4B16F64 | 11.982 | 1 | −679.82007 | −0.956 | 0.9682 |
| VASP | r2scan+rvv10 (charge +1) | 600 | Na5Sb4B16F64 | 11.982 | 1 | −679.95943 | −0.928 | 0.3997 |
| VASP | r2scan+rvv10 (charge +1) | 600 | Na5Sb4B16F64 | 11.982 | 1 | −679.58113 | −2.696 | 1.4801 |
| VASP | r2scan+rvv10 (charge +1) | 600 | Na5Sb4B16F64 | 11.982 | 1 | −679.96287 | −1.691 | 0.9842 |
| VASP | r2scan+rvv10 (charge +1) | 600 | Na5Sb4B16F64 | 11.982 | 1 | −680.05883 | −1.042 | 0.1549 |
| VASP | r2scan+rvv10 (charge +1) | 600 | Na5Sb4B16F64 | 11.982 | 1 | −678.62995 | −1.914 | 2.6324 |
| VASP | r2scan+rvv10 (charge +1) | 600 | Na5Sb4B16F64 | 11.982 | 1 | −679.16400 | −1.414 | 1.2225 |
| VASP | r2scan+rvv10 (charge +1) | 600 | Na5Sb4B16F64 | 11.982 | 1 | −679.30132 | −0.694 | 0.4127 |
| VASP | r2scan+rvv10 (charge +1) | 600 | Na5Sb4B16F64 | 11.982 | 1 | −679.32579 | −0.893 | 0.2923 |
| VASP | r2scan+rvv10 (charge +1) | 600 | Na5Sb4B16F64 | 11.982 | 1 | −679.32332 | −0.932 | 0.2258 |
| VASP | r2scan+rvv10 (charge +1) | 600 | Na5Sb4B16F64 | 11.982 | 1 | −678.96690 | −1.923 | 1.6254 |
| VASP | r2scan+rvv10 (charge +1) | 600 | Na5Sb4B16F64 | 11.982 | 1 | −679.28416 | −1.137 | 0.7352 |
| VASP | r2scan+rvv10 (charge +1) | 600 | Na5Sb4B16F64 | 11.982 | 1 | −679.35727 | −0.562 | 0.3077 |
| VASP | r2scan+rvv10 (charge +1) | 600 | Na5Sb4B16F64 | 11.982 | 1 | −679.34671 | −0.726 | 0.7063 |
| VASP | r2scan+rvv10 (charge +1) | 600 | Na5Sb4B16F64 | 11.982 | 1 | −679.29361 | −0.936 | 0.4200 |
| VASP | r2scan+rvv10 (charge +1) | 600 | Na5Sb4B16F64 | 11.982 | 1 | −679.26087 | −0.593 | 1.2147 |
| VASP | r2scan+rvv10 (charge +1) | 600 | Na5Sb4B16F64 | 11.982 | 1 | −679.33034 | −1.030 | 0.6112 |
| VASP | r2scan+rvv10 (charge +1) | 600 | Na5Sb4B16F64 | 11.982 | 1 | −679.27422 | −0.772 | 0.9777 |
| VASP | r2scan+rvv10 (charge +1) | 600 | Na5Sb4B16F64 | 11.982 | 1 | −679.30879 | −0.537 | 0.4370 |
| VASP | r2scan+rvv10 (charge +1) | 600 | Na5Sb4B16F64 | 11.982 | 1 | −679.24665 | −0.939 | 0.8437 |
| VASP | r2scan+rvv10 (charge +1) | 600 | Na5Sb4B16F64 | 11.982 | 1 | −679.23820 | −0.703 | 0.4827 |
